# More states and competing phases in DFT: Ho2Re3H18

DFT here is VASP in r²SCAN+rVV10.

S8, as DFT relaxed it:
P1; a 7.004, b 7.676, c 8.141, α 75.2, β 66.0, γ 63.2
Ho 0.567 0.815 0.689
Ho 0.309 0.420 0.751
Ho 0.565 0.393 0.205
Ho 0.191 0.029 0.248
Re 0.720 0.966 0.966
Re 0.990 0.162 0.933
Re 0.205 0.700 0.006
Re 0.802 0.424 0.464
Re 0.083 0.663 0.435
Re 0.285 0.190 0.508
H 0.489 0.973 0.949
H 0.766 0.958 0.754
H 0.526 0.196 0.936
H 0.772 0.252 0.396
H 0.164 0.719 0.574
H 0.023 0.194 0.513
H 0.083 0.294 0.722
H 0.911 0.903 0.465
H 0.828 0.663 0.423
H 0.748 0.476 0.672
H 0.114 0.523 0.031
H 0.249 0.723 0.781
H 0.184 0.198 0.984
H 0.428 0.490 0.948
H 0.461 0.135 0.625
H 0.944 0.630 0.657
H 0.695 0.278 0.626
H 0.950 0.040 0.800
H 0.707 0.561 0.296
H 0.005 0.373 0.260
H 0.529 0.585 0.535
H 0.771 0.746 0.922
H 0.233 0.930 0.912
H 0.902 0.782 0.086
H 0.323 0.707 0.340
H 0.902 0.397 0.973
H 0.746 0.315 0.903
H 0.878 0.114 0.161
H 0.316 0.951 0.535
H 0.345 0.215 0.281
H 0.040 0.811 0.234
H 0.561 0.078 0.392
H 0.443 0.696 0.019
H 0.201 0.550 0.222
H 0.580 0.858 0.156
H 0.300 0.426 0.477
Ho has 12 or 13 H at 2.21–2.66 Å; Re has 7 or 8 H at 1.64–1.92 Å; Re–Re contacts of 2.80 Å.

The relaxation of S8 on the coarser k-mesh, printed by the script:
step   energy/eV  volume/Å³  force/(eV/Å)  pressure/GPa  cycles
   1   -586.1424     353.34        0.3146         0.138      18
   2  -586.12848    360.453        0.3142        -1.386      11
   3  -586.17179    354.916        0.1541         -0.04       9
   4  -586.17612    356.036        0.1746        -0.289       9
   5  -586.18234    355.616        0.0836        -0.217       9
   6  -586.18383    355.003        0.0512        -0.011       9
   7  -586.18524    355.481        0.0494        -0.152       9
   8  -586.18551    355.471        0.0345        -0.142      10

VASP's OSZICAR for S8, on the final 4×4×3 k-mesh:
       N       E                     dE             d eps       ncg     rms          rms(c)
DAV:   1    -0.586332127081E+03   -0.58633E+03   -0.56019E+00 10540   0.119E+01    0.314E+01
DAV:   2    -0.586215540907E+03    0.11659E+00   -0.29851E-01 11800   0.282E+00    0.328E+01
DAV:   3    -0.586231259894E+03   -0.15719E-01   -0.90674E-02 11060   0.818E-01    0.326E+01
DAV:   4    -0.586225740962E+03    0.55189E-02   -0.14347E-03 11890   0.193E-01    0.330E+01
DAV:   5    -0.586367429985E+03   -0.14169E+00   -0.41578E-01  9230   0.240E+00    0.190E+01
DAV:   6    -0.586358585851E+03    0.88441E-02   -0.58144E-02 11750   0.121E+00    0.220E+01
DAV:   7    -0.586236123144E+03    0.12246E+00   -0.89049E-02  9870   0.109E+00    0.131E+01
DAV:   8    -0.586221246779E+03    0.14876E-01   -0.29398E-02 11560   0.492E-01    0.120E+01
DAV:   9    -0.586220282555E+03    0.96422E-03   -0.14231E-03 11480   0.134E-01    0.115E+01
DAV:  10    -0.586219312624E+03    0.96993E-03   -0.13297E-04 11640   0.540E-02    0.117E+01
DAV:  11    -0.586205400336E+03    0.13912E-01   -0.11155E-02  9530   0.364E-01    0.634E+00
DAV:  12    -0.586201772498E+03    0.36278E-02   -0.60775E-02  9820   0.774E-01    0.694E+00
DAV:  13    -0.586200202498E+03    0.15700E-02   -0.70360E-03 10920   0.322E-01    0.467E+00
DAV:  14    -0.586201894331E+03   -0.16918E-02   -0.22712E-03 11220   0.150E-01    0.515E+00
DAV:  15    -0.586201727337E+03    0.16699E-03   -0.15057E-04 11330   0.490E-02    0.493E+00
DAV:  16    -0.586200295467E+03    0.14319E-02   -0.91239E-04  9210   0.101E-01    0.328E+00
DAV:  17    -0.586199376279E+03    0.91919E-03   -0.25449E-03 10150   0.155E-01    0.705E-01
DAV:  18    -0.586199391627E+03   -0.15347E-04   -0.34621E-04 11920   0.555E-02    0.351E-01
DAV:  19    -0.586199402063E+03   -0.10437E-04   -0.80765E-06  4690   0.158E-02
   1 F= -.58619940E+03 E0= -.58619940E+03  d E =-.102779E-19

S11, as DFT relaxed it:
P1; a 7.028, b 7.635, c 8.114, α 74.8, β 66.9, γ 63.0
Ho 0.567 0.806 0.690
Ho 0.335 0.391 0.763
Ho 0.560 0.391 0.206
Ho 0.171 0.027 0.260
Re 0.722 0.966 0.975
Re 0.993 0.159 0.935
Re 0.204 0.699 0.004
Re 0.800 0.419 0.465
Re 0.077 0.658 0.438
Re 0.281 0.188 0.515
H 0.549 0.018 0.858
H 0.870 0.887 0.777
H 0.503 0.192 0.006
H 0.780 0.245 0.386
H 0.300 0.424 0.484
H 0.021 0.191 0.521
H 0.093 0.296 0.736
H 0.162 0.705 0.579
H 0.901 0.898 0.472
H 0.744 0.465 0.675
H 0.130 0.508 0.032
H 0.243 0.712 0.782
H 0.215 0.149 0.976
H 0.445 0.502 0.942
H 0.475 0.126 0.618
H 0.940 0.622 0.659
H 0.704 0.261 0.620
H 0.866 0.107 0.807
H 0.702 0.562 0.296
H 0.002 0.377 0.264
H 0.525 0.573 0.534
H 0.727 0.753 0.952
H 0.223 0.924 0.882
H 0.902 0.754 0.078
H 0.198 0.548 0.225
H 0.938 0.354 0.027
H 0.771 0.361 0.903
H 0.800 0.075 0.126
H 0.305 0.949 0.546
H 0.327 0.219 0.292
H 0.313 0.703 0.348
H 0.547 0.070 0.394
H 0.418 0.721 0.032
H 0.034 0.809 0.235
H 0.545 0.886 0.162
H 0.822 0.659 0.425
Ho has 9 or 12 H at 2.20–2.64 Å; Re has 7 or 8 H at 1.63–1.95 Å; Re–Re contacts of 2.77 Å.

The relaxation of S11 on the coarser k-mesh, printed by the script:
step   energy/eV  volume/Å³  force/(eV/Å)  pressure/GPa  cycles
   1  -586.15503    353.239        0.4042         0.171      14
   2   -586.1364    360.349        0.3896        -1.339      11
   3   -586.1793    354.883        0.1474        -0.204       9
   4  -586.18512     355.13        0.1347        -0.145       9
   5  -586.18929    354.724         0.025        -0.092       9

VASP's OSZICAR for S11, on the final 4×4×3 k-mesh:
       N       E                     dE             d eps       ncg     rms          rms(c)
DAV:   1    -0.586519468844E+03   -0.58652E+03   -0.57386E+00 11300   0.122E+01    0.297E+01
DAV:   2    -0.586235790232E+03    0.28368E+00   -0.51924E-01 11820   0.389E+00    0.327E+01
DAV:   3    -0.586282237951E+03   -0.46448E-01   -0.24716E-01 11090   0.117E+00    0.332E+01
DAV:   4    -0.586395570878E+03   -0.11333E+00   -0.57024E-02 11440   0.814E-01    0.318E+01
DAV:   5    -0.586306219268E+03    0.89352E-01   -0.24960E-01 10550   0.222E+00    0.252E+01
DAV:   6    -0.586393491133E+03   -0.87272E-01   -0.10035E-01 11320   0.181E+00    0.296E+01
DAV:   7    -0.586260396076E+03    0.13310E+00   -0.59566E-02 11050   0.960E-01    0.150E+01
DAV:   8    -0.586199271230E+03    0.61125E-01   -0.28688E-01  9310   0.156E+00    0.489E+00
DAV:   9    -0.586212790492E+03   -0.13519E-01   -0.57691E-02 10660   0.909E-01    0.715E+00
DAV:  10    -0.586220915027E+03   -0.81245E-02   -0.85489E-03 10810   0.275E-01    0.709E+00
DAV:  11    -0.586203493431E+03    0.17422E-01   -0.37293E-02  9160   0.615E-01    0.784E-01
DAV:  12    -0.586203796897E+03   -0.30347E-03   -0.10554E-02 11680   0.285E-01    0.102E+00
DAV:  13    -0.586203860961E+03   -0.64064E-04   -0.21139E-04 11620   0.676E-02    0.120E+00
DAV:  14    -0.586203925632E+03   -0.64671E-04   -0.50287E-05  8760   0.239E-02    0.114E+00
DAV:  15    -0.586203781047E+03    0.14459E-03   -0.73039E-04 10120   0.973E-02    0.294E-01
DAV:  16    -0.586203784297E+03   -0.32498E-05   -0.75836E-05  8010   0.299E-02
   1 F= -.58620378E+03 E0= -.58620378E+03  d E =-.201446E-21

S12, as DFT relaxed it:
P1; a 4.730, b 8.435, c 9.267, α 107.0, β 90.8, γ 104.4
Ho 0.470 0.218 0.939
Ho 0.161 0.589 0.802
Ho 0.502 0.226 0.476
Ho 0.128 0.573 0.299
Re 0.691 0.615 0.068
Re 0.977 0.169 0.702
Re 0.363 0.893 0.582
Re 0.724 0.632 0.572
Re 0.010 0.181 0.207
Re 0.712 0.896 0.889
H 0.035 0.697 0.034
H 0.915 0.762 0.217
H 0.054 0.874 0.899
H 0.720 0.277 0.732
H 0.164 0.018 0.532
H 0.336 0.503 0.002
H 0.323 0.290 0.719
H 0.692 0.016 0.544
H 0.598 0.520 0.200
H 0.528 0.763 0.990
H 0.498 0.729 0.192
H 0.858 0.463 0.066
H 0.193 0.014 0.727
H 0.692 0.504 0.882
H 0.107 0.297 0.086
H 0.067 0.321 0.867
H 0.344 0.876 0.396
H 0.864 0.103 0.872
H 0.108 0.686 0.609
H 0.688 0.676 0.773
H 0.971 0.788 0.497
H 0.733 0.265 0.175
H 0.290 0.111 0.127
H 0.381 0.500 0.575
H 0.324 0.322 0.287
H 0.887 0.964 0.077
H 0.817 0.469 0.613
H 0.536 0.732 0.468
H 0.376 0.862 0.782
H 0.772 0.858 0.689
H 0.713 0.077 0.280
H 0.699 0.492 0.396
H 0.012 0.253 0.557
H 0.992 0.314 0.378
H 0.494 0.990 0.005
H 0.126 0.054 0.295
Ho has 12 or 13 H at 2.19–2.70 Å; Re has 7 or 8 H at 1.65–1.95 Å.

The relaxation of S12 on the coarser k-mesh, printed by the script:
step   energy/eV  volume/Å³  force/(eV/Å)  pressure/GPa  cycles
   1  -586.08684    338.245        0.3358         0.272      30
   2  -586.07436    345.054        0.3191        -1.281      11
   3  -586.10492    340.099        0.2885        -0.078       9
   4  -586.08205    341.938        0.4262        -0.336      10
   5  -586.11483    340.773        0.1521        -0.134      10
   6  -586.10893    341.843        0.3738          -0.4       9
   7  -586.11862    339.884         0.156         0.009       9
   8  -586.12487    340.953        0.1609        -0.237      10
   9  -586.12935     340.88        0.0379        -0.201       9

VASP's OSZICAR for S12, on the final 5×3×3 k-mesh:
       N       E                     dE             d eps       ncg     rms          rms(c)
DAV:   1    -0.587148622541E+03   -0.58715E+03   -0.66819E+00 10410   0.130E+01    0.279E+01
DAV:   2    -0.586392894384E+03    0.75573E+00   -0.18064E+00  9760   0.652E+00    0.309E+01
DAV:   3    -0.586185579236E+03    0.20732E+00   -0.48502E-01  9510   0.210E+00    0.314E+01
DAV:   4    -0.586228690945E+03   -0.43112E-01   -0.47767E-02 10670   0.881E-01    0.381E+01
DAV:   5    -0.586131250412E+03    0.97441E-01   -0.40496E-01  8780   0.233E+00    0.784E+00
DAV:   6    -0.586122799385E+03    0.84510E-02   -0.59472E-02 10380   0.996E-01    0.613E+00
DAV:   7    -0.586114954924E+03    0.78445E-02   -0.19381E-02  9900   0.645E-01    0.247E+00
DAV:   8    -0.586115206995E+03   -0.25207E-03   -0.46394E-03  9370   0.331E-01    0.169E+00
DAV:   9    -0.586115025984E+03    0.18101E-03   -0.89881E-04  9100   0.134E-01    0.115E+00
DAV:  10    -0.586114530093E+03    0.49589E-03   -0.14169E-03  9360   0.160E-01    0.411E-01
DAV:  11    -0.586114543218E+03   -0.13125E-04   -0.29012E-04  9390   0.611E-02    0.122E-01
DAV:  12    -0.586114538186E+03    0.50315E-05   -0.10584E-04  8560   0.333E-02
   1 F= -.58611454E+03 E0= -.58611454E+03  d E =-.131053E-10

S13, as DFT relaxed it:
P1; a 4.565, b 8.503, c 9.530, α 99.6, β 90.7, γ 105.5
Ho 0.628 0.176 0.916
Ho 0.351 0.563 0.773
Ho 0.665 0.247 0.495
Ho 0.303 0.592 0.293
Re 0.853 0.599 0.039
Re 0.127 0.168 0.705
Re 0.486 0.899 0.585
Re 0.853 0.623 0.546
Re 0.138 0.192 0.234
Re 0.986 0.867 0.810
H 0.219 0.620 0.012
H 0.098 0.749 0.164
H 0.230 0.780 0.876
H 0.906 0.296 0.736
H 0.270 0.033 0.549
H 0.502 0.474 0.975
H 0.478 0.302 0.741
H 0.839 0.034 0.564
H 0.733 0.516 0.179
H 0.749 0.739 0.917
H 0.644 0.717 0.135
H 0.928 0.426 0.062
H 0.328 0.003 0.746
H 0.876 0.491 0.876
H 0.217 0.314 0.112
H 0.155 0.237 0.881
H 0.508 0.931 0.417
H 0.843 0.124 0.111
H 0.182 0.745 0.667
H 0.208 0.961 0.956
H 0.158 0.783 0.473
H 0.938 0.336 0.273
H 0.385 0.130 0.124
H 0.495 0.499 0.517
H 0.475 0.338 0.284
H 0.041 0.990 0.178
H 0.813 0.498 0.668
H 0.693 0.784 0.476
H 0.650 0.768 0.685
H 0.069 0.495 0.497
H 0.828 0.084 0.306
H 0.800 0.584 0.366
H 0.164 0.255 0.408
H 0.179 0.284 0.575
H 0.775 0.956 0.922
H 0.328 0.082 0.312
Ho has 10 to 16 H at 2.15–2.76 Å; Re has 7 to 9 H at 1.64–1.95 Å; Re–Re contacts of 2.82 Å.

The relaxation of S13 on the coarser k-mesh, printed by the script:
step   energy/eV  volume/Å³  force/(eV/Å)  pressure/GPa  cycles
   1  -586.06854    348.167        0.3573         0.237      17
   2  -586.05992    355.176        0.3497        -1.227      12
   3  -586.08239    350.633        0.3103        -0.049      11
   4  -586.10461     351.23        0.2121         -0.23      10
   5  -586.10181    350.614        0.1905        -0.133      10
   6  -586.10534    350.337        0.1541        -0.048      10
   7  -586.10866    350.382        0.1376         -0.09      10
   8  -586.11179    350.857        0.0361        -0.157      10

VASP's OSZICAR for S13, on the final 5×3×3 k-mesh:
       N       E                     dE             d eps       ncg     rms          rms(c)
DAV:   1    -0.586735417725E+03   -0.58674E+03   -0.60122E+00  9920   0.127E+01    0.283E+01
DAV:   2    -0.586229268459E+03    0.50615E+00   -0.92474E-01 10130   0.504E+00    0.321E+01
DAV:   3    -0.586286086635E+03   -0.56818E-01   -0.42640E-01  9740   0.153E+00    0.325E+01
DAV:   4    -0.586422994420E+03   -0.13691E+00   -0.50638E-02 10190   0.755E-01    0.323E+01
DAV:   5    -0.586338895269E+03    0.84099E-01   -0.37485E-01  8800   0.259E+00    0.355E+01
DAV:   6    -0.588775675187E+03   -0.24368E+01   -0.42675E+00  8500   0.731E+00    0.708E+01
DAV:   7    -0.586837859786E+03    0.19378E+01   -0.16722E+00  8970   0.463E+00    0.463E+01
DAV:   8    -0.586112399624E+03    0.72546E+00   -0.19138E+00  8860   0.421E+00    0.347E+01
DAV:   9    -0.586838609041E+03   -0.72621E+00   -0.12868E+00  8410   0.401E+00    0.597E+01
DAV:  10    -0.587092744129E+03   -0.25414E+00   -0.26177E-01  9630   0.148E+00    0.573E+01
DAV:  11    -0.586600332992E+03    0.49241E+00   -0.26998E-01  8300   0.175E+00    0.398E+01
DAV:  12    -0.586241049320E+03    0.35928E+00   -0.50935E-01  8530   0.226E+00    0.231E+01
DAV:  13    -0.586172271943E+03    0.68777E-01   -0.15831E-01 10200   0.117E+00    0.116E+01
DAV:  14    -0.586122846138E+03    0.49426E-01   -0.33968E-01  8440   0.197E+00    0.655E+00
DAV:  15    -0.586120843665E+03    0.20025E-02   -0.66882E-02  9470   0.103E+00    0.417E+00
DAV:  16    -0.586120562790E+03    0.28087E-03   -0.17748E-03  9830   0.188E-01    0.333E+00
DAV:  17    -0.586120531272E+03    0.31518E-04   -0.41346E-04 10570   0.842E-02    0.271E+00
DAV:  18    -0.586120713229E+03   -0.18196E-03   -0.19357E-04  9000   0.488E-02    0.240E+00
DAV:  19    -0.586120534762E+03    0.17847E-03   -0.18899E-04  8810   0.563E-02    0.151E+00
DAV:  20    -0.586120439622E+03    0.95141E-04   -0.95917E-04  8450   0.114E-01    0.165E+00
DAV:  21    -0.586120523304E+03   -0.83682E-04   -0.70678E-04  8610   0.108E-01    0.882E-01
DAV:  22    -0.586120755280E+03   -0.23198E-03   -0.40306E-04  8900   0.638E-02    0.790E-01
DAV:  23    -0.586120793015E+03   -0.37734E-04   -0.30106E-05  4570   0.213E-02    0.660E-01
DAV:  24    -0.586120715662E+03    0.77353E-04   -0.67132E-06  3510   0.225E-02    0.609E-01
DAV:  25    -0.586120482874E+03    0.23279E-03   -0.27649E-04  8190   0.622E-02    0.600E-01
DAV:  26    -0.586120467482E+03    0.15392E-04   -0.63640E-05  5930   0.234E-02    0.463E-01
DAV:  27    -0.586120458002E+03    0.94792E-05   -0.46683E-06  3480   0.140E-02
   1 F= -.58612046E+03 E0= -.58612046E+03  d E =-.706998E-21

S14, as DFT relaxed it:
P1; a 6.178, b 6.258, c 9.958, α 79.1, β 80.0, γ 72.8
Ho 0.122 0.199 0.219
Ho 0.754 0.896 0.995
Ho 0.593 0.906 0.501
Ho 0.110 0.419 0.668
Re 0.329 0.678 0.093
Re 0.612 0.200 0.226
Re 0.765 0.399 0.459
Re 0.615 0.240 0.722
Re 0.818 0.403 0.950
Re 0.087 0.948 0.590
H 0.374 0.197 0.814
H 0.413 0.478 0.749
H 0.520 0.262 0.562
H 0.599 0.936 0.250
H 0.754 0.386 0.284
H 0.208 0.901 0.427
H 0.355 0.456 0.235
H 0.547 0.715 0.160
H 0.080 0.292 0.990
H 0.834 0.007 0.296
H 0.236 0.784 0.243
H 0.406 0.201 0.364
H 0.045 0.715 0.143
H 0.476 0.150 0.109
H 0.518 0.590 0.431
H 0.006 0.203 0.869
H 0.840 0.154 0.087
H 0.795 0.639 0.362
H 0.617 0.265 0.898
H 0.212 0.773 0.946
H 0.057 0.774 0.737
H 0.029 0.430 0.409
H 0.271 0.471 0.034
H 0.763 0.568 0.799
H 0.736 0.499 0.617
H 0.937 0.771 0.559
H 0.914 0.096 0.727
H 0.997 0.557 0.886
H 0.309 0.958 0.041
H 0.550 0.654 0.951
H 0.927 0.114 0.450
H 0.305 0.718 0.587
H 0.863 0.518 0.076
H 0.235 0.143 0.542
H 0.607 0.970 0.772
H 0.239 0.956 0.711
Ho has 10 to 14 H at 2.18–2.63 Å; Re has 6 to 8 H at 1.65–1.99 Å; Re–Re contacts of 2.72 Å.

The relaxation of S14 on the coarser k-mesh, printed by the script:
step   energy/eV  volume/Å³  force/(eV/Å)  pressure/GPa  cycles
   1  -586.14193    356.221        0.4416         0.161      14
   2  -586.12709    363.392        0.4486        -1.271      11
   3  -586.16485    358.347        0.0871         -0.17       9
   4  -586.16618    358.876         0.112        -0.155       9
   5  -586.16949    358.165        0.0787         -0.02       9
   6  -586.17006    358.159        0.0992        -0.111       9
   7  -586.17218    358.296        0.0353        -0.101       9

VASP's OSZICAR for S14, on the final 4×4×3 k-mesh:
       N       E                     dE             d eps       ncg     rms          rms(c)
DAV:   1    -0.586528826339E+03   -0.58653E+03   -0.62763E+00 10935   0.117E+01    0.306E+01
DAV:   2    -0.586245876341E+03    0.28295E+00   -0.11688E+00 12165   0.412E+00    0.334E+01
DAV:   3    -0.586321058621E+03   -0.75182E-01   -0.27600E-01  8385   0.121E+00    0.339E+01
DAV:   4    -0.586485550082E+03   -0.16449E+00   -0.13335E-01 12105   0.107E+00    0.302E+01
DAV:   5    -0.586235024911E+03    0.25053E+00   -0.44481E-01 11025   0.223E+00    0.169E+01
DAV:   6    -0.586244980595E+03   -0.99557E-02   -0.76304E-02  9945   0.800E-01    0.133E+01
DAV:   7    -0.586208406871E+03    0.36574E-01   -0.64655E-02  9765   0.785E-01    0.683E+00
DAV:   8    -0.586204721053E+03    0.36858E-02   -0.30704E-02 11130   0.500E-01    0.242E+00
DAV:   9    -0.586205060081E+03   -0.33903E-03   -0.16562E-03 12015   0.155E-01    0.176E+00
DAV:  10    -0.586204952563E+03    0.10752E-03   -0.35397E-04 11910   0.766E-02    0.927E-01
DAV:  11    -0.586204917010E+03    0.35553E-04   -0.66038E-04  9480   0.869E-02    0.296E-01
DAV:  12    -0.586204912282E+03    0.47277E-05   -0.68628E-05  8715   0.304E-02
   1 F= -.58620491E+03 E0= -.58620491E+03  d E =-.607610E-61

S18, as DFT relaxed it:
P1; a 6.208, b 6.236, c 10.058, α 78.9, β 79.3, γ 73.0
Ho 0.797 0.854 0.807
Ho 0.147 0.155 0.991
Ho 0.137 0.391 0.512
Ho 0.616 0.895 0.325
Re 0.360 0.645 0.909
Re 0.840 0.356 0.776
Re 0.643 0.208 0.544
Re 0.806 0.368 0.280
Re 0.627 0.172 0.053
Re 0.091 0.899 0.410
H 0.860 0.978 0.108
H 0.564 0.569 0.266
H 0.760 0.460 0.441
H 0.109 0.360 0.755
H 0.649 0.220 0.718
H 0.143 0.766 0.569
H 0.581 0.601 0.769
H 0.306 0.436 0.848
H 0.516 0.093 0.938
H 0.025 0.138 0.705
H 0.252 0.732 0.760
H 0.841 0.574 0.644
H 0.366 0.917 0.843
H 0.901 0.481 0.891
H 0.454 0.454 0.572
H 0.581 0.921 0.103
H 0.855 0.116 0.908
H 0.405 0.171 0.641
H 0.438 0.208 0.197
H 0.265 0.757 0.056
H 0.259 0.950 0.264
H 0.608 0.946 0.587
H 0.576 0.680 0.975
H 0.036 0.349 0.163
H 0.537 0.256 0.387
H 0.261 0.051 0.446
H 0.040 0.424 0.301
H 0.327 0.688 0.413
H 0.075 0.686 0.956
H 0.726 0.382 0.119
H 0.921 0.026 0.559
H 0.097 0.752 0.287
H 0.366 0.423 0.050
H 0.899 0.743 0.451
H 0.831 0.612 0.186
H 0.922 0.064 0.282
Ho has 9 to 12 H at 2.19–2.59 Å; Re has 7 or 8 H at 1.64–1.95 Å; Re–Re contacts of 2.77 Å.

The relaxation of S18 on the coarser k-mesh, printed by the script:
step   energy/eV  volume/Å³  force/(eV/Å)  pressure/GPa  cycles
   1   -586.1062    359.737        0.3953         0.088      11
   2  -586.09244    366.978        0.3853         -1.25      11
   3  -586.12585      361.7         0.241         -0.16       9
   4  -586.12913     362.83        0.2005        -0.205       9
   5  -586.13823     361.97         0.059        -0.079       9
   6  -586.14016    361.627         0.073        -0.104       9
   7  -586.14118    361.942        0.0518        -0.117      10
   8  -586.14125    362.129        0.0727        -0.119      10
   9  -586.14199    361.978        0.0367        -0.105      12

VASP's OSZICAR for S18, on the final 4×4×3 k-mesh:
       N       E                     dE             d eps       ncg     rms          rms(c)
DAV:   1    -0.586540868171E+03   -0.58654E+03   -0.61798E+00 11620   0.123E+01    0.296E+01
DAV:   2    -0.586193082109E+03    0.34779E+00   -0.73076E-01 12090   0.441E+00    0.323E+01
DAV:   3    -0.586247385371E+03   -0.54303E-01   -0.29991E-01 11090   0.134E+00    0.316E+01
DAV:   4    -0.586173860412E+03    0.73525E-01   -0.44084E-02 11750   0.816E-01    0.336E+01
DAV:   5    -0.586394925632E+03   -0.22107E+00   -0.61739E-01  9560   0.295E+00    0.259E+01
DAV:   6    -0.586501380442E+03   -0.10645E+00   -0.19273E-01 12070   0.201E+00    0.368E+01
DAV:   7    -0.586275221523E+03    0.22616E+00   -0.10997E-01 10910   0.124E+00    0.214E+01
DAV:   8    -0.586157800649E+03    0.11742E+00   -0.28799E-01  9680   0.157E+00    0.112E+01
DAV:   9    -0.586218542071E+03   -0.60741E-01   -0.87563E-02  9980   0.106E+00    0.164E+01
DAV:  10    -0.586209402519E+03    0.91396E-02   -0.32529E-03 10690   0.213E-01    0.145E+01
DAV:  11    -0.586152554522E+03    0.56848E-01   -0.17395E-01  8760   0.132E+00    0.192E+00
DAV:  12    -0.586156092473E+03   -0.35380E-02   -0.24360E-02 11660   0.483E-01    0.858E-01
DAV:  13    -0.586156210347E+03   -0.11787E-03   -0.58911E-04 11880   0.101E-01    0.574E-01
DAV:  14    -0.586156023422E+03    0.18692E-03   -0.45030E-04  9740   0.716E-02    0.105E+00
DAV:  15    -0.586156116504E+03   -0.93081E-04   -0.40126E-04 11140   0.680E-02    0.100E+00
DAV:  16    -0.586156020098E+03    0.96406E-04   -0.16084E-04 10120   0.442E-02    0.573E-01
DAV:  17    -0.586156003706E+03    0.16392E-04   -0.59023E-05  7540   0.234E-02    0.340E-01
DAV:  18    -0.586156001723E+03    0.19825E-05   -0.42388E-06  4560   0.109E-02
   1 F= -.58615600E+03 E0= -.58615600E+03  d E =-.582786E-86

S22, as DFT relaxed it:
P1; a 4.559, b 8.498, c 9.446, α 80.1, β 89.8, γ 75.1
Ho 0.376 0.213 0.034
Ho 0.697 0.551 0.246
Ho 0.322 0.232 0.541
Ho 0.686 0.578 0.710
Re 0.154 0.592 0.971
Re 0.902 0.162 0.294
Re 0.523 0.891 0.427
Re 0.157 0.613 0.462
Re 0.849 0.196 0.778
Re 0.046 0.854 0.194
H 0.791 0.641 0.011
H 0.917 0.735 0.840
H 0.742 0.810 0.136
H 0.146 0.277 0.291
H 0.690 0.054 0.434
H 0.509 0.479 0.038
H 0.549 0.281 0.253
H 0.169 0.018 0.458
H 0.287 0.498 0.837
H 0.291 0.708 0.109
H 0.366 0.709 0.871
H 0.984 0.457 0.928
H 0.299 0.016 0.264
H 0.136 0.470 0.129
H 0.800 0.286 0.927
H 0.895 0.272 0.130
H 0.504 0.924 0.597
H 0.154 0.089 0.888
H 0.829 0.752 0.338
H 0.938 0.893 0.025
H 0.858 0.791 0.534
H 0.075 0.328 0.738
H 0.483 0.309 0.762
H 0.500 0.485 0.506
H 0.798 0.275 0.603
H 0.713 0.057 0.894
H 0.235 0.486 0.343
H 0.334 0.765 0.538
H 0.367 0.749 0.334
H 0.920 0.491 0.495
H 0.115 0.055 0.706
H 0.176 0.571 0.644
H 0.814 0.276 0.424
H 0.786 0.047 0.164
H 0.265 0.941 0.078
H 0.691 0.069 0.704
Ho has 12 to 15 H at 2.23–2.70 Å; Re has 7 or 8 H at 1.62–1.97 Å; Re–Re contacts of 2.85 Å.

The relaxation of S22 on the coarser k-mesh, printed by the script:
step   energy/eV  volume/Å³  force/(eV/Å)  pressure/GPa  cycles
   1  -585.92803    345.398        0.4892         0.468      30
   2  -585.91155    352.351        0.5089        -1.166      11
   3   -585.9143    348.611        0.4414        -0.428       9
   4  -585.88646    350.402        1.0119        -0.688      11
   5  -585.91838    348.858        0.4403        -0.104      10
   6   -585.9561     348.75        0.2581         -0.27      10
   7  -585.93552    349.382         0.402         -0.34      10
   8  -585.96709    347.762        0.1586        -0.018       9
   9  -585.96113    348.052        0.1393        -0.087       9
  10  -585.97098    348.032        0.1744        -0.072       9
  11  -585.97406    348.137        0.1101        -0.101      10
  12  -585.97558    347.977        0.0515        -0.048      11
  13  -585.97633    348.058         0.049         -0.05      11
  14  -585.97675    348.129        0.0213         0.116      31

VASP's OSZICAR for S22, on the final 5×3×3 k-mesh:
       N       E                     dE             d eps       ncg     rms          rms(c)
DAV:   1    -0.586566337463E+03   -0.58657E+03   -0.61996E+00 10260   0.127E+01    0.265E+01
DAV:   2    -0.586147553622E+03    0.41878E+00   -0.10571E+00 10410   0.519E+00    0.306E+01
DAV:   3    -0.586152755931E+03   -0.52023E-02   -0.42179E-01  9540   0.147E+00    0.317E+01
DAV:   4    -0.586263355173E+03   -0.11060E+00   -0.55298E-02 10040   0.751E-01    0.336E+01
DAV:   5    -0.586212867272E+03    0.50488E-01   -0.77438E-02  9010   0.994E-01    0.271E+01
DAV:   6    -0.586825376950E+03   -0.61251E+00   -0.31407E+00  8150   0.590E+00    0.545E+01
DAV:   7    -0.586394939950E+03    0.43044E+00   -0.61056E-01 10110   0.269E+00    0.461E+01
DAV:   8    -0.586425325829E+03   -0.30386E-01   -0.76324E-02  9780   0.696E-01    0.466E+01
DAV:   9    -0.586319708087E+03    0.10562E+00   -0.24152E-02  9470   0.461E-01    0.435E+01
DAV:  10    -0.586243568918E+03    0.76139E-01   -0.21148E-02  9470   0.500E-01    0.403E+01
DAV:  11    -0.586178869966E+03    0.64699E-01   -0.24483E-02  8480   0.441E-01    0.357E+01
DAV:  12    -0.586092430808E+03    0.86439E-01   -0.47804E-02  8230   0.682E-01    0.253E+01
DAV:  13    -0.586034704756E+03    0.57726E-01   -0.53653E-02  8610   0.672E-01    0.191E+01
DAV:  14    -0.586032912176E+03    0.17926E-02   -0.61713E-03 10540   0.227E-01    0.171E+01
DAV:  15    -0.585996754169E+03    0.36158E-01   -0.32437E-02  7630   0.561E-01    0.122E+01
DAV:  16    -0.585995634595E+03    0.11196E-02   -0.58966E-03 10360   0.215E-01    0.120E+01
DAV:  17    -0.586001696632E+03   -0.60620E-02   -0.24519E-03  8680   0.173E-01    0.138E+01
DAV:  18    -0.585994322737E+03    0.73739E-02   -0.43436E-03  8050   0.227E-01    0.101E+01
DAV:  19    -0.585988212556E+03    0.61102E-02   -0.92594E-03  8190   0.312E-01    0.669E+00
DAV:  20    -0.585985113067E+03    0.30995E-02   -0.83414E-03  8730   0.285E-01    0.359E+00
DAV:  21    -0.585984475378E+03    0.63769E-03   -0.14748E-03 10180   0.114E-01    0.233E+00
DAV:  22    -0.585984190370E+03    0.28501E-03   -0.69416E-05  9020   0.345E-02    0.192E+00
DAV:  23    -0.585984100669E+03    0.89701E-04   -0.20877E-05  4770   0.173E-02    0.179E+00
DAV:  24    -0.585983902115E+03    0.19855E-03   -0.87578E-05  8960   0.330E-02    0.151E+00
DAV:  25    -0.585983699641E+03    0.20247E-03   -0.20047E-04  8250   0.484E-02    0.856E-01
DAV:  26    -0.585983644691E+03    0.54950E-04   -0.65050E-05  7220   0.228E-02    0.603E-01
DAV:  27    -0.585983574405E+03    0.70285E-04   -0.72898E-05  8570   0.300E-02    0.276E-01
DAV:  28    -0.585983563847E+03    0.10559E-04   -0.18010E-05  4110   0.148E-02
   1 F= -.58598356E+03 E0= -.58598356E+03  d E =-.642996E-43

S26, as DFT relaxed it:
C2; a 10.190, b 7.345, c 4.835, α 90.0, β 101.1, γ 90.0
Ho 4c 0.169 0.415 0.348
Re 2b 0.000 0.786 0.500
Re 4c 0.911 0.159 0.226
H 4c 0.865 0.663 0.353
H 4c 0.309 0.644 0.461
H 4c 0.214 0.298 0.914
H 4c 0.131 0.865 0.368
H 4c 0.945 0.385 0.261
H 4c 0.976 0.669 0.786
H 4c 0.073 0.910 0.809
H 4c 0.723 0.552 0.966
H 4c 0.922 0.143 0.861
Ho has 10 H at 2.19–2.42 Å; Re has 7 or 8 H at 1.66–1.85 Å.

The relaxation of S26 on the coarser k-mesh, printed by the script:
step   energy/eV  volume/Å³  force/(eV/Å)  pressure/GPa  cycles
   1  -293.06168    176.871        0.3629        -0.067      19
   2  -293.04889    180.425        0.4044        -1.354      12
   3  -293.07007    177.656        0.2822        -0.215      12
   4  -293.07591    177.541        0.0384        -0.076       9

VASP's OSZICAR for S26, on the final 7×6×6 k-mesh:
       N       E                     dE             d eps       ncg     rms          rms(c)
DAV:   1     0.123726647767E+04    0.12373E+04   -0.36847E+04 21093   0.132E+03
DAV:   2    -0.849635297169E+02   -0.13222E+04   -0.12522E+04 27525   0.481E+02
DAV:   3    -0.318837120460E+03   -0.23387E+03   -0.22125E+03 35682   0.203E+02
DAV:   4    -0.331351730606E+03   -0.12515E+02   -0.12289E+02 35301   0.512E+01
DAV:   5    -0.331509725616E+03   -0.15800E+00   -0.15734E+00 34464   0.605E+00
DAV:   6    -0.331512434907E+03   -0.27093E-02   -0.27047E-02 32979   0.850E-01    0.117E+02
DAV:   7    -0.294210130811E+03    0.37302E+02   -0.81921E+00 30999   0.129E+01    0.680E+01
DAV:   8    -0.293503121497E+03    0.70701E+00   -0.49811E+00 34131   0.857E+00    0.354E+01
DAV:   9    -0.293154786709E+03    0.34833E+00   -0.11835E+00 34131   0.523E+00    0.215E+01
DAV:  10    -0.293031241639E+03    0.12355E+00   -0.47793E-01 35940   0.412E+00    0.121E+01
DAV:  11    -0.293089865906E+03   -0.58624E-01   -0.17183E-01 30252   0.183E+00    0.635E+00
DAV:  12    -0.293088053948E+03    0.18120E-02   -0.44050E-02 35517   0.902E-01    0.171E+00
DAV:  13    -0.293089461723E+03   -0.14078E-02   -0.51378E-03 35523   0.354E-01    0.148E+00
DAV:  14    -0.293089870940E+03   -0.40922E-03   -0.70088E-04 27822   0.112E-01    0.886E-01
DAV:  15    -0.293090082189E+03   -0.21125E-03   -0.79410E-04 32403   0.129E-01    0.275E-01
DAV:  16    -0.293090081941E+03    0.24730E-06   -0.18291E-04 34362   0.700E-02    0.138E-01
DAV:  17    -0.293090111212E+03   -0.29270E-04   -0.59056E-05 28857   0.328E-02    0.422E-02
DAV:  18    -0.293090122762E+03   -0.11551E-04   -0.15771E-05 17229   0.177E-02    0.238E-02
DAV:  19    -0.293090133033E+03   -0.10271E-04   -0.16577E-05 21540   0.201E-02    0.396E-02
DAV:  20    -0.293090137588E+03   -0.45547E-05   -0.67125E-06 14025   0.154E-02
   1 F= -.29309014E+03 E0= -.29308459E+03  d E =-.110956E-01  mag=    -0.0133

S34, as DFT relaxed it:
P1; a 4.565, b 8.508, c 9.415, α 80.7, β 88.5, γ 75.4
Ho 0.463 0.148 0.065
Ho 0.713 0.550 0.238
Ho 0.336 0.246 0.535
Ho 0.689 0.573 0.725
Re 0.166 0.597 0.974
Re 0.919 0.163 0.299
Re 0.540 0.898 0.410
Re 0.168 0.624 0.461
Re 0.854 0.206 0.773
Re 0.084 0.853 0.189
H 0.824 0.562 0.992
H 0.907 0.744 0.862
H 0.905 0.739 0.092
H 0.147 0.290 0.277
H 0.741 0.997 0.253
H 0.530 0.493 0.011
H 0.575 0.287 0.249
H 0.188 0.035 0.448
H 0.215 0.532 0.818
H 0.344 0.717 0.096
H 0.354 0.726 0.869
H 0.177 0.405 0.964
H 0.261 0.009 0.252
H 0.184 0.483 0.139
H 0.754 0.308 0.914
H 0.931 0.235 0.123
H 0.510 0.931 0.580
H 0.143 0.126 0.894
H 0.857 0.741 0.328
H 0.856 0.944 0.049
H 0.848 0.785 0.528
H 0.081 0.338 0.740
H 0.482 0.298 0.762
H 0.511 0.500 0.505
H 0.804 0.304 0.604
H 0.742 0.051 0.880
H 0.244 0.489 0.345
H 0.329 0.783 0.528
H 0.390 0.741 0.328
H 0.933 0.501 0.501
H 0.708 0.086 0.685
H 0.178 0.591 0.642
H 0.140 0.071 0.700
H 0.822 0.284 0.427
H 0.284 0.931 0.056
H 0.733 0.043 0.448
Ho has 11 to 15 H at 2.17–2.71 Å; Re has 8 or 9 H at 1.64–1.94 Å.

The relaxation of S34 on the coarser k-mesh, printed by the script:
step   energy/eV  volume/Å³  force/(eV/Å)  pressure/GPa  cycles
   1  -586.03418    346.525        0.3821         0.338      15
   2  -586.02276    353.501        0.4437        -1.188      12
   3  -586.03026    350.337        0.3387        -0.471      10
   4  -586.04327     349.24        0.4173        -0.082      10
   5  -586.04777    351.118        0.4876        -0.407      10
   6  -586.05887    349.417        0.1742        -0.159      10
   7  -586.06466    348.373        0.1676         0.085       9
   8  -586.06739    349.692        0.1219        -0.203      10
   9  -586.07205    349.707        0.0983        -0.149       9
  10  -586.07437    349.193        0.0385        -0.075      10

VASP's OSZICAR for S34, on the final 5×3×3 k-mesh:
       N       E                     dE             d eps       ncg     rms          rms(c)
DAV:   1    -0.586922871508E+03   -0.58692E+03   -0.64120E+00 10380   0.133E+01    0.265E+01
DAV:   2    -0.586262621753E+03    0.66025E+00   -0.14678E+00 10110   0.605E+00    0.309E+01
DAV:   3    -0.586244929300E+03    0.17692E-01   -0.48700E-01  9680   0.168E+00    0.318E+01
DAV:   4    -0.586357410861E+03   -0.11248E+00   -0.47770E-02 10410   0.769E-01    0.339E+01
DAV:   5    -0.586350228355E+03    0.71825E-02   -0.41106E-01  8470   0.236E+00    0.167E+01
DAV:   6    -0.586250188971E+03    0.10004E+00   -0.80113E-01  9510   0.346E+00    0.201E+01
DAV:   7    -0.586136200501E+03    0.11399E+00   -0.23488E-01 10040   0.170E+00    0.156E+01
DAV:   8    -0.586117715019E+03    0.18485E-01   -0.46288E-02  9610   0.631E-01    0.139E+01
DAV:   9    -0.586101696022E+03    0.16019E-01   -0.11003E-02  9550   0.346E-01    0.123E+01
DAV:  10    -0.586103046502E+03   -0.13505E-02   -0.78034E-04 10310   0.107E-01    0.113E+01
DAV:  11    -0.586083964174E+03    0.19082E-01   -0.31595E-02  8170   0.616E-01    0.323E+00
DAV:  12    -0.586083306080E+03    0.65809E-03   -0.65664E-03 10400   0.234E-01    0.269E+00
DAV:  13    -0.586082101449E+03    0.12046E-02   -0.10521E-03 10040   0.114E-01    0.152E+00
DAV:  14    -0.586082285904E+03   -0.18446E-03   -0.11612E-04  9730   0.506E-02    0.188E+00
DAV:  15    -0.586081292673E+03    0.99323E-03   -0.20727E-03  8070   0.159E-01    0.456E-01
DAV:  16    -0.586081324929E+03   -0.32256E-04   -0.33531E-04 10230   0.545E-02    0.378E-01
DAV:  17    -0.586081280838E+03    0.44091E-04   -0.21452E-05  5800   0.202E-02    0.302E-01
DAV:  18    -0.586081250235E+03    0.30603E-04   -0.73455E-05  8870   0.276E-02    0.251E-01
DAV:  19    -0.586081250479E+03   -0.24393E-06   -0.40141E-06  4130   0.907E-03
   1 F= -.58608125E+03 E0= -.58608125E+03  d E =-.537374E-24

S87, as DFT relaxed it:
C2; a 10.198, b 7.206, c 9.817, α 90.0, β 99.6, γ 90.0
Ho 4c 0.312 0.263 0.112
Ho 4c 0.319 0.261 0.583
Re 2a 0.500 0.661 0.000
Re 4c 0.587 0.047 0.143
Re 2b 0.500 0.636 0.500
Re 4c 0.596 0.008 0.639
H 4c 0.310 0.005 0.970
H 4c 0.732 0.015 0.251
H 4c 0.316 0.226 0.873
H 4c 0.367 0.737 0.066
H 4c 0.119 0.000 0.048
H 4c 0.516 0.553 0.853
H 4c 0.407 0.786 0.854
H 4c 0.308 0.992 0.484
H 4c 0.585 0.998 0.820
H 4c 0.435 0.955 0.688
H 4c 0.451 0.254 0.795
H 4c 0.751 0.997 0.733
H 4c 0.130 0.999 0.561
H 4c 0.370 0.711 0.572
H 4c 0.637 0.239 0.660
H 4c 0.019 0.015 0.358
H 4c 0.407 0.754 0.350
H 2a 0.500 0.179 0.000
H 2b 0.500 0.137 0.500
Ho has 11 or 12 H at 2.14–2.60 Å; Re has 7 or 8 H at 1.65–1.88 Å.

The relaxation of S87 on the coarser k-mesh, printed by the script:
step   energy/eV  volume/Å³  force/(eV/Å)  pressure/GPa  cycles
   1  -585.83789    353.597        0.2663         0.086      24
   2  -585.82189    360.716        0.2731        -1.364      12
   3  -585.86337    355.474        0.1324        -0.243      10
   4  -585.87347     356.51        0.2016        -0.244       9
   5  -585.85159    355.141        0.2687         0.114       9
   6  -585.87513    355.012        0.1178        -0.043       9
   7  -585.88548    355.497        0.0689        -0.128      10
   8  -585.88764    355.406        0.0278        -0.063      10
   9  -585.85088    355.406        0.1054        -0.036      19
  10  -585.80888    348.345        0.1185         1.544      10
  11  -585.85168    355.668        0.0573        -0.129      12
  12  -585.85389    355.658        0.0252        -0.114      10

VASP's OSZICAR for S87, on the final 6×6×4 k-mesh:
       N       E                     dE             d eps       ncg     rms          rms(c)
DAV:   1    -0.586010048115E+03   -0.58601E+03   -0.58618E+00 19821   0.125E+01    0.327E+01
DAV:   2    -0.585897056074E+03    0.11299E+00   -0.31562E-01 21441   0.295E+00    0.334E+01
DAV:   3    -0.585889341533E+03    0.77145E-02   -0.79250E-02 19560   0.889E-01    0.324E+01
DAV:   4    -0.585926568020E+03   -0.37226E-01   -0.10978E-01 18804   0.126E+00    0.222E+01
DAV:   5    -0.585903329397E+03    0.23239E-01   -0.11167E-01 20739   0.172E+00    0.926E+00
DAV:   6    -0.585902495820E+03    0.83358E-03   -0.33929E-02 21459   0.107E+00    0.693E+00
DAV:   7    -0.585862712417E+03    0.39783E-01   -0.28958E-02 19209   0.862E-01    0.474E+00
DAV:   8    -0.585865273510E+03   -0.25611E-02   -0.11535E-02 19758   0.277E-01    0.478E+00
DAV:   9    -0.585864477611E+03    0.79590E-03   -0.94458E-04 20748   0.105E-01    0.463E+00
DAV:  10    -0.585864524548E+03   -0.46937E-04   -0.45998E-04 19776   0.720E-02    0.542E+00
DAV:  11    -0.585864588468E+03   -0.63921E-04   -0.59605E-03 17733   0.279E-01    0.181E+00
DAV:  12    -0.585864671635E+03   -0.83167E-04   -0.96685E-04 20901   0.104E-01    0.174E+00
DAV:  13    -0.585863820507E+03    0.85113E-03   -0.85210E-04 17373   0.931E-02    0.126E+00
DAV:  14    -0.585863660092E+03    0.16042E-03   -0.26542E-04 20001   0.546E-02    0.786E-01
DAV:  15    -0.585863573287E+03    0.86805E-04   -0.82493E-05 16770   0.298E-02    0.678E-01
DAV:  16    -0.585863511262E+03    0.62024E-04   -0.46256E-05 13755   0.263E-02    0.375E-01
DAV:  17    -0.585863479999E+03    0.31263E-04   -0.18629E-04 18408   0.432E-02    0.124E-01
DAV:  18    -0.585863480889E+03   -0.88955E-06   -0.10315E-05  7446   0.186E-02
   1 F= -.58586348E+03 E0= -.58585389E+03  d E =-.191753E-01

S318, as DFT relaxed it:
Cm; a 16.179, b 4.560, c 9.308, α 90.0, β 106.8, γ 90.0
Ho 2a 0.942 0.000 0.379
Ho 2a 0.615 0.000 0.215
Ho 2a 0.944 0.000 0.880
Ho 2a 0.612 0.000 0.712
Re 2a 0.639 0.500 0.470
Re 2a 0.919 0.500 0.104
Re 2a 0.779 0.000 0.061
Re 2a 0.640 0.500 0.964
Re 2a 0.916 0.500 0.608
Re 2a 0.778 0.000 0.580
H 2a 0.755 0.500 0.304
H 4b 0.713 0.233 0.422
H 2a 0.973 0.500 0.286
H 4b 0.841 0.769 0.485
H 2a 0.801 0.500 0.308
H 2a 0.959 0.500 0.467
H 4b 0.851 0.739 0.181
H 4b 0.575 0.201 0.431
H 4b 0.708 0.743 0.111
H 2a 0.598 0.500 0.284
H 4b 0.983 0.798 0.132
H 2a 0.781 0.000 0.242
H 4b 0.578 0.801 0.931
H 4b 0.715 0.248 0.907
H 2a 0.977 0.500 0.784
H 4b 0.844 0.750 0.972
H 2a 0.580 0.500 0.590
H 2a 0.963 0.500 0.963
H 4b 0.847 0.732 0.696
H 2a 0.585 0.500 0.090
H 4b 0.709 0.727 0.626
H 2a 0.590 0.500 0.782
H 4b 0.978 0.801 0.631
H 2a 0.776 0.000 0.758
Ho has 16 or 17 H at 2.31–2.77 Å; Re has 8 or 9 H at 1.65–1.89 Å; H–H contacts of 0.74 Å.

The relaxation of S318 on the coarser k-mesh, printed by the script:
step   energy/eV  volume/Å³  force/(eV/Å)  pressure/GPa  cycles
   1  -585.57445    326.124        0.3958         0.449      20
   2  -585.58938     328.17        0.1611         0.023      10
   3    -585.557    331.118        0.4238        -0.366      11
   4  -585.58888    329.051        0.3335          0.02      10
   5  -585.56964    328.319        0.4511          0.05      10
   6  -585.59305     328.96        0.3035        -0.003      10
   7  -585.59752    328.565        0.2331        -0.022       9
   8  -585.60823    328.885        0.1639        -0.011       9
   9  -585.60538    328.714        0.2294         0.006       9
  10  -585.61187    328.725        0.0198         0.004      10

VASP's OSZICAR for S318, on the final 8×5×4 k-mesh:
       N       E                     dE             d eps       ncg     rms          rms(c)
DAV:   1    -0.585683146075E+03   -0.58568E+03   -0.53688E+00 33160   0.112E+01    0.303E+01
DAV:   2    -0.585620594238E+03    0.62552E-01   -0.31071E-01 38230   0.224E+00    0.319E+01
DAV:   3    -0.585658725731E+03   -0.38131E-01   -0.84631E-02 35240   0.893E-01    0.337E+01
DAV:   4    -0.586543431524E+03   -0.88471E+00   -0.10501E+00 35700   0.332E+00    0.119E+01
DAV:   5    -0.585725560581E+03    0.81787E+00   -0.47718E+00 35550   0.446E+00    0.677E+00
DAV:   6    -0.585600555405E+03    0.12501E+00   -0.34434E-01 33160   0.167E+00    0.386E+00
DAV:   7    -0.585610664402E+03   -0.10109E-01   -0.39780E-02 36340   0.595E-01    0.337E+00
DAV:   8    -0.585607340853E+03    0.33235E-02   -0.46250E-03 37510   0.275E-01    0.289E+00
DAV:   9    -0.585606011705E+03    0.13291E-02   -0.85628E-03 32840   0.376E-01    0.126E+00
DAV:  10    -0.585605298828E+03    0.71288E-03   -0.28580E-03 34030   0.190E-01    0.111E+00
DAV:  11    -0.585605237323E+03    0.61505E-04   -0.46648E-04 34490   0.802E-02    0.667E-01
DAV:  12    -0.585605130687E+03    0.10664E-03   -0.23948E-04 35850   0.658E-02    0.310E-01
DAV:  13    -0.585605131907E+03   -0.12203E-05   -0.50601E-05 27190   0.275E-02
   1 F= -.58560513E+03 E0= -.58559085E+03  d E =-.285557E-01

Ho4H11, as DFT relaxed it:
I4/mmm; a 5.121, b 5.121, c 10.067, α 90.0, β 90.0, γ 90.0
Ho 4c 0.500 0.000 0.000
Ho 4e 0.000 0.000 0.744
H 16m 0.737 0.263 0.621
H 4d 0.500 0.000 0.750
H 2b 0.500 0.500 0.000
Ho has 12 or 13 H at 2.18–2.56 Å.

The relaxation of Ho4H11 on the coarser k-mesh, printed by the script:
step   energy/eV  volume/Å³  force/(eV/Å)  pressure/GPa  cycles
   1  -178.68383    136.462        0.1393        -3.224      17
   2   -178.7304    131.788        0.0113         0.189      10
   3  -178.73101    132.023        0.0089         0.002       9

VASP's OSZICAR for Ho4H11, on the final 7×7×7 k-mesh:
       N       E                     dE             d eps       ncg     rms          rms(c)
DAV:   1     0.291216913768E+03    0.29122E+03   -0.18261E+04  7200   0.116E+03
DAV:   2    -0.146644838476E+03   -0.43786E+03   -0.40900E+03  9368   0.505E+02
DAV:   3    -0.184065493767E+03   -0.37421E+02   -0.35083E+02 10580   0.134E+02
DAV:   4    -0.186578952823E+03   -0.25135E+01   -0.24253E+01 11980   0.301E+01
DAV:   5    -0.186659975779E+03   -0.81023E-01   -0.80571E-01 11800   0.721E+00
DAV:   6    -0.186662780212E+03   -0.28044E-02   -0.28003E-02 11816   0.139E+00    0.604E+01
DAV:   7    -0.180202850705E+03    0.64599E+01   -0.16323E+00 10968   0.948E+00    0.451E+01
DAV:   8    -0.178668086080E+03    0.15348E+01   -0.34665E+00 11072   0.143E+01    0.898E+00
DAV:   9    -0.178794258646E+03   -0.12617E+00   -0.71808E-01 11576   0.450E+00    0.594E+00
DAV:  10    -0.178815583479E+03   -0.21325E-01   -0.37602E-02 12032   0.134E+00    0.893E+00
DAV:  11    -0.178748474844E+03    0.67109E-01   -0.20724E-01 11336   0.290E+00    0.347E-01
DAV:  12    -0.178753632781E+03   -0.51579E-02   -0.49502E-02 11400   0.115E+00    0.288E-01
DAV:  13    -0.178754036318E+03   -0.40354E-03   -0.13223E-03 11856   0.348E-01    0.526E-01
DAV:  14    -0.178753635480E+03    0.40084E-03   -0.29879E-04 12040   0.150E-01    0.177E-01
DAV:  15    -0.178753634311E+03    0.11697E-05   -0.29555E-04 12008   0.944E-02    0.415E-02
DAV:  16    -0.178753640720E+03   -0.64087E-05   -0.22550E-05 10224   0.346E-02    0.346E-02
DAV:  17    -0.178753636641E+03    0.40782E-05   -0.32193E-06  6176   0.152E-02
   1 F= -.17875364E+03 E0= -.17874658E+03  d E =-.141069E-01  mag=     0.0013

Ho2H5, as DFT relaxed it:
I41/amd (origin choice 1); a 5.077, b 5.077, c 10.288, α 90.0, β 90.0, γ 90.0
Ho 8e 0.500 0.000 0.998
H 16f 0.250 0.267 0.875
H 4a 0.500 0.000 0.750
Ho has 11 H at 2.17–2.55 Å.

The relaxation of Ho2H5 on the coarser k-mesh, printed by the script:
step   energy/eV  volume/Å³  force/(eV/Å)  pressure/GPa  cycles
   1  -175.27082    137.673        0.1406        -3.548       9
   2  -175.33171    133.649         0.033        -0.817       9
   3  -175.33457    131.861        0.0221         0.563       9
   4  -175.33875    132.591        0.0023        -0.015       9

VASP's OSZICAR for Ho2H5, on the final 7×7×7 k-mesh:
       N       E                     dE             d eps       ncg     rms          rms(c)
DAV:   1    -0.175328020694E+03   -0.17533E+03   -0.15219E+00  5800   0.832E+00    0.247E+00
DAV:   2    -0.175339874399E+03   -0.11854E-01   -0.97514E-02  6328   0.192E+00    0.174E+00
DAV:   3    -0.175339235427E+03    0.63897E-03   -0.50977E-03  6144   0.598E-01    0.481E-01
DAV:   4    -0.175339688777E+03   -0.45335E-03   -0.74236E-04  6232   0.157E-01    0.944E-02
DAV:   5    -0.175339646128E+03    0.42649E-04   -0.47039E-05  6208   0.443E-02    0.207E-02
DAV:   6    -0.175339657937E+03   -0.11809E-04   -0.58556E-06  3496   0.155E-02    0.376E-03
DAV:   7    -0.175339657896E+03    0.41850E-07   -0.11357E-06  2880   0.123E-02
   1 F= -.17533966E+03 E0= -.17533643E+03  d E =-.645792E-02

Re8H, as DFT relaxed it:
P-3m1; a 5.546, b 5.546, c 4.464, α 90.0, β 90.0, γ 120.0
Re 6i 0.662 0.831 0.738
Re 2d 0.667 0.333 0.742
H 1a 0.000 0.000 0.000
Re has 1 or 3 H at 2.00–3.40 Å; Re–Re contacts of 2.66–2.85 Å.

The relaxation of Re8H on the coarser k-mesh, printed by the script:
step   energy/eV  volume/Å³  force/(eV/Å)  pressure/GPa  cycles
   1  -434.34551    120.152        0.3138        -4.944      12
   2   -434.3794    118.553        0.0666         0.409      11
   3  -434.38059    118.666        0.0173         0.161      13
   4   -434.3806    118.734        0.0046         -0.01      13
   5  -434.35753    118.734        0.1459         0.078      11
   6  -434.36383    118.856        0.0642        -0.017      13
   7  -434.36589    118.934        0.0242         0.053      12
   8  -434.36579    118.924        0.0021        -0.003      13

VASP's OSZICAR for Re8H, on the final 8×7×7 k-mesh:
       N       E                     dE             d eps       ncg     rms          rms(c)
DAV:   1    -0.434475174547E+03   -0.43448E+03   -0.45042E+00  8024   0.153E+01    0.567E+01
DAV:   2    -0.434415262265E+03    0.59912E-01   -0.34120E-01  9876   0.374E+00    0.559E+01
DAV:   3    -0.434421886222E+03   -0.66240E-02   -0.38055E-01  9552   0.341E+00    0.433E+01
DAV:   4    -0.435255935509E+03   -0.83405E+00   -0.34492E+00  9036   0.104E+01    0.198E+01
DAV:   5    -0.434292523972E+03    0.96341E+00   -0.19886E+00  9304   0.620E+00    0.393E+00
DAV:   6    -0.434374374256E+03   -0.81850E-01   -0.10610E-01  9192   0.135E+00    0.562E+00
DAV:   7    -0.434374866226E+03   -0.49197E-03   -0.51964E-03  9992   0.253E-01    0.194E+00
DAV:   8    -0.434374939535E+03   -0.73309E-04   -0.12976E-04  9528   0.556E-02    0.149E+00
DAV:   9    -0.434375001807E+03   -0.62272E-04   -0.41834E-05  8908   0.369E-02    0.550E-01
DAV:  10    -0.434375004984E+03   -0.31764E-05   -0.25986E-06  5488   0.965E-03    0.494E-01
DAV:  11    -0.434375005339E+03   -0.35513E-06   -0.58713E-07  5008   0.493E-03
   1 F= -.43437501E+03 E0= -.43436579E+03  d E =-.184270E-01
